# The study of a defect in HSE06 for F2-1: Cs15Na3Nb2V2AsPO24

Its self-consistent runs, the preliminary ones and those for corrections included. Energies and band edges depend on the cutoff and k-points, and different programs and functionals share no zero. A gap that is reported also takes in k-points off these meshes
| Program | Functional | Cutoff (eV) | Cell | Å³/atom | k-points | Energy (eV) | Band edges on its mesh (eV) | Pressure (GPa) | Largest force (eV/Å) |
| --- | --- | --- | --- | --- | --- | --- | --- | --- | --- |
| Our DFT code | r2scan+rvv10 | 500 | Cs15Na3Nb2V2As1P1O24 | 21.016 | 7 | −123986.02129 | 5.1737 9.3231 | −0.017 | 0.0913 |
| Our DFT code | r2scan+rvv10 | 500 | Cs15Na3Nb2V2As1P1O24 | 21.009 | 7 | −123986.02276 | 5.1741 9.3240 | 0.002 | 0.0080 |
| Our DFT code | r2scan+rvv10 | 500 | Cs15Na3Nb2V2As1P1O24 | 21.009 | 26 | −123986.02280 | 5.1740 9.3200 | 0.002 | 0.0080 |
| Our DFT code | r2scan (the frozen core as stored) | 500 | Cs15Na3Nb2V2As1P1O24 | 21.009 | 7 | −124033.11759 | 5.1970 9.3587 | 0.916 | 0.0724 |
| Our DFT code | r2scan (the frozen core as stored) | 500 | Cs15Na3Nb2V2As1P1O24 | 21.009 | 26 | −124033.11763 | 5.1970 9.3548 | 0.916 | 0.0724 |
| Our DFT code | r2scan (the frozen core as stored) | 500 | Cs15Na3Nb2V2As1P1O24 | 21.009 | 26 | −124033.11763 | 5.1970 9.3548 |  |  |
| Our DFT code | hse06 (the frozen core as stored) | 500 | Cs15Na3Nb2V2As1P1O24 | 21.009 | 3 | −123793.15210 | 4.4103 9.7533 |  |  |
| Our DFT code | r2scan (the frozen core as stored) | 500 | Cs15Na3Nb2V2As1P1O24 | 21.009 | 14 | −124033.11762 | 5.1970 9.3587 | 0.916 | 0.0724 |
| VASP | r2scan | 420 | Cs15Na3Nb2V2As1P1O24 | 21.009 | 14 | −739.44022 |  | 0.707 | 0.8316 |
| VASP | r2scan+rvv10 | 420 | Cs15Na3Nb2V2As1P1O24 | 21.009 | 14 | −727.23625 |  | −0.170 | 0.8755 |
| Our DFT code | r2scan | 500 | Cs15Na3Nb2V2As1P1O24 | 21.009 | 7 | −124033.11505 | 5.1970 9.3601 | 0.934 | 0.0512 |
| Our DFT code | r2scan | 500 | Cs15Na3Nb2V2As1P1O24 | 21.009 | 26 | −124033.11508 | 5.1970 9.3562 | 0.934 | 0.0512 |
| Our DFT code | r2scan | 500 | Cs15Na3Nb2V2As1P1O24 | 21.009 | 7 | −124033.11505 | 5.1970 9.3601 |  |  |
| Our DFT code | r2scan | 500 | Cs15Na3Nb2V2As1P1O24 | 21.009 | 7 | −124033.11505 | 5.1969 9.3602 |  |  |

Its other runs
| Program | Run | Functional | Cutoff or basis | Atoms | k-mesh | Charge | Energy (eV) | Levels round the gap (eV) |
| --- | --- | --- | --- | --- | --- | --- | --- | --- |
| VASP | supercell | pbesol | 300 eV | 96 | one point |  | −590.71896 | 0.841 0.863 4.569 4.606 |
| VASP | supercell | pbesol | 300 eV | 95 | one point | +2 | −586.37460 | 0.891 0.963 4.458 4.558 |
| VASP | supercell | pbesol | 300 eV | 95 | one point | +2 | −584.50865 | 0.868 0.904 1.076 2.512 |
| VASP | supercell | pbesol | 300 eV | 95 | one point | +2 | −585.28579 | 0.922 0.946 2.627 3.469 |
| VASP | supercell | pbesol | 300 eV | 95 | one point |  | −580.68199 | 1.186 2.542 4.521 4.553 |
| VASP | supercell | pbesol | 300 eV | 95 | one point | -2 | −571.29002 | 2.441 4.732 4.757 4.837 |
| VASP | supercell | pbesol | 300 eV | 95 | one point | -1 | −576.09378 | 2.504 4.660 4.695 4.756; 1.150 2.506 4.807 4.878 |
| VASP | supercell | pbesol | 300 eV | 95 | one point | -1 | −576.09145 | 2.490 4.649 4.686 4.747; 1.151 2.492 4.801 4.872 |
| VASP | supercell | pbesol | 300 eV | 95 | one point | +1 | −583.30857 | 0.895 1.696 4.578 4.608; 0.860 0.895 2.902 4.581 |
| VASP | supercell | pbesol | 300 eV | 95 | one point | +1 | −583.29842 | 0.890 1.670 4.572 4.603; 0.852 0.890 2.874 4.576 |
| VASP | supercell | pbesol | 300 eV | 95 | one point | +1 | −583.24826 | 0.892 1.699 4.576 4.617; 0.857 0.892 2.922 4.578 |
| VASP | supercell | r2scan+rvv10 | 420 eV | 96 | one point |  | −1454.67795 | 0.530 0.550 4.648 4.683 |
| VASP | supercell | r2scan+rvv10 | 420 eV | 95 | one point | +2 | −1448.00763 | 0.652 0.676 2.631 3.520 |
| VASP | supercell | r2scan+rvv10 | 420 eV | 95 | one point |  | −1443.57313 | 0.870 2.479 4.592 4.623 |
| VASP | supercell | r2scan+rvv10 | 420 eV | 95 | one point | +1 | −1446.30640 | 0.568 1.214 4.658 4.687; 0.541 0.569 3.258 4.663 |
| VASP | supercell | pbesol | 300 eV | 96 | one point |  | −590.71541 | 0.841 0.864 4.581 4.618 |
| VASP | supercell | hse06 | 420 eV | 95 | one point | +2 | −682.68012 | −0.118 −0.093 3.053 3.964 |
| VASP | supercell | hse06 | 420 eV | 96 | one point |  | −690.32781 | −0.245 −0.225 5.145 5.182 |
| VASP | supercell | hse06 | 420 eV | 95 | one point | +1 | −680.82262 | −0.201 0.755 5.150 5.183; −0.227 −0.201 3.534 5.157 |
| VASP | supercell | hse06 | 420 eV | 95 | one point |  | −678.08072 | 0.143 2.040 5.077 5.115 |
